# Thermal conductivity of the lattice: SrCoCu3O4, polymorph F1

The DFT runs are in VASP (r²SCAN+rVV10).

The nominal charges in SrCoCu3O4 are Sr +2, Co +3, Cu +1 and O -2.

Thermal conductivity of the lattice of polymorph F1, from three-phonon and isotope scattering in the learned potential (phono3py, relaxation times, with the terms between branches)
Polymorph F1's values are those of ordering F1-1 (C2/c, 18 atoms) alone. It stands for 100% of the weight at 300 K, which is its own and that of any other orderings that weren't calculated and are assigned to it. It is periodic, so disorder among the sites isn't included.
| T (K) | Mean over directions (W/(m K)) | Share from coherence between branches |
| --- | --- | --- |
| 100 | 14.5 | 1% |
| 200 | 6.44 | 4% |
| 300 | 4.23 | 7% |
| 600 | 2.28 | 17% |
| 900 | 1.69 | 26% |

At 300 K, in W/(m K)
| Mean | Error bar | Along a | Along b | Along c | Mean with 30 nm grains |
| --- | --- | --- | --- | --- | --- |
| 4.2 | ±1.0 | 5.01 | 3.87 | 3.78 | 2.43 |

Sources of the error bar of F1, added in quadrature
| Source | Arithmetic | Change (W/(m K)) |
| --- | --- | --- |
| Mesh, carried on to an endless one | (4.231 − 3.910)/(∛(360/160) − 1) | 1.034 |
| Range of the constants | 4.031 − 3.910 | 0.121 |

Diffusivity κ/C and effusivity √(κC) of F1, from the mean conductivity and the harmonic heat capacity
| T (K) | κ (W/(m K)) | C (MJ/(m³ K)) | Diffusivity (mm²/s) | Effusivity (W √s/(m² K)) |
| --- | --- | --- | --- | --- |
| 100 | 14.5 | 1.29 | 11.3 | 4320 |
| 300 | 4.23 | 2.50 | 1.69 | 3250 |
| 600 | 2.28 | 2.88 | 0.793 | 2560 |

The modes of F1 at 300 K, with medians weighted by the heat carried as particles
| Median frequency (THz) | Speed (km/s) | Lifetime (ps) | Mean free path (nm) |
| --- | --- | --- | --- |
| 1.6 | 2.05 | 12 | 24 |

Anharmonicity of F1
| T (K) | Width ÷ frequency, capped at 100%, mean by heat capacity | Heat capacity in overdamped modes | Anharmonic share of the rms force |
| --- | --- | --- | --- |
| 100 | 0.3% | 0.0% | 20% |
| 300 | 1.6% | 0.0% | 24% |
| 600 | 3.4% | 0.0% | 33% |

Limits and warnings
The bar is the mean's alone, and covers the mesh and the range of the third-order constants, but those constants weren't tested against DFT for F1. It doesn't cover the harmonic supercell's size, four-phonon scattering, the shift of frequencies with temperature or defects, which may matter more.
A screw axis or glide plane pairs bands on the zone's faces. Where the mesh has points there, their heat can be counted as coherence, so that share may be too high and the particle part too low. The total is hardly affected, but the figures for grains and free paths rest on the particle part.
The potential has no spins, so magnetic order, its heat capacity and its coupling to the lattice are left out.
No separate long-range electric term is added to the phonons, so the splitting of longitudinal from transverse optical modes is missing at Γ and rough near it.
The values are for a perfect crystal, and assume that the phase survives at each temperature.

Wall time and hardware
The test of anharmonicity, the third-order constants and phono3py's three runs, in the learned potential, for F1 (18 atoms in the cell): 346 s on one H100 and 20 CPU cores, both shared with up to five other calculations.


